# A search for the first reaction for F1-1: Na4Tl2Zn12Ag3Hg3Au36

Its self-consistent runs, the preliminary ones and those for corrections included. Energies and band edges depend on the program, functional, cutoff and k-points. VASP's pressures are less well converged than its energies
| Program | Functional | Cutoff (eV) | Cell | Å³/atom | k-points | Energy (eV) | Pressure (GPa) | Largest force (eV/Å) |
| --- | --- | --- | --- | --- | --- | --- | --- | --- |
| VASP | r2scan+rvv10 (spin) | 500 | Zn1Au1 | 15.577 | 14 | −58.32017 |  | 0.0000 |
| VASP | r2scan+rvv10 | 600 | Zn1Au1 | 15.433 | 35 | −58.35325 | 0.051 | 0.0000 |
| VASP | r2scan+rvv10 (spin) | 500 | Zn1Au1 | 15.433 | 60 | −58.35395 |  | 0.0000 |
| VASP | r2scan+rvv10 | 500 | Zn1Au1 | 15.433 | 60 | −58.35395 |  | 0.0000 |
| VASP | r2scan+rvv10 | 600 | Zn1Au1 | 15.433 | 140 | −58.36257 | −0.174 | 0.0000 |
| VASP | r2scan+rvv10 (spin) | 500 | Zn4Au12 | 16.820 | 8 | −629.19982 |  | 0.0458 |
| VASP | r2scan+rvv10 | 600 | Zn4Au12 | 16.355 | 12 | −629.49944 | −0.130 | 0.0105 |
| VASP | r2scan+rvv10 (spin) | 500 | Zn4Au12 | 16.355 | 27 | −629.42991 |  | 0.0326 |
| VASP | r2scan+rvv10 | 500 | Zn4Au12 | 16.355 | 27 | −629.42991 |  | 0.0357 |
| VASP | r2scan+rvv10 | 600 | Zn4Au12 | 16.355 | 42 | −629.50328 | 0.212 | 0.0704 |
| VASP | r2scan+rvv10 (spin) | 500 | Tl1Hg3 | 27.363 | 8 | −198.65180 |  | 0.0000 |
| VASP | r2scan+rvv10 | 600 | Tl1Hg3 | 26.381 | 10 | −198.79467 | 0.054 | 0.0000 |
| VASP | r2scan+rvv10 (spin) | 500 | Tl1Hg3 | 26.381 | 19 | −198.78901 |  | 0.0000 |
| VASP | r2scan+rvv10 | 500 | Tl1Hg3 | 26.381 | 19 | −198.78901 |  | 0.0000 |
| VASP | r2scan+rvv10 | 600 | Tl1Hg3 | 26.381 | 56 | −198.81708 | −0.273 | 0.0000 |
| VASP | r2scan+rvv10 (spin) | 500 | Au2Zn1Ag1 | 16.673 | 16 | −126.71312 |  | 0.0466 |
| VASP | r2scan+rvv10 | 600 | Au2Zn1Ag1 | 16.256 | 18 | −126.76081 | −0.077 | 0.0013 |
| VASP | r2scan+rvv10 (spin) | 500 | Au2Zn1Ag1 | 16.256 | 50 | −126.73096 |  | 0.0316 |
| VASP | r2scan+rvv10 | 500 | Au2Zn1Ag1 | 16.256 | 50 | −126.73096 |  | 0.0259 |
| VASP | r2scan+rvv10 | 600 | Au2Zn1Ag1 | 16.256 | 165 | −126.76214 | −0.031 | 0.0093 |
| VASP | r2scan+rvv10 (spin) | 500 | Au8Hg1Na3 | 20.239 | 5 | −457.23284 |  | 0.1447 |
| VASP | r2scan+rvv10 | 600 | Au8Hg1Na3 | 19.809 | 8 | −457.14643 | 0.013 | 0.0211 |
| VASP | r2scan+rvv10 (spin) | 500 | Au8Hg1Na3 | 19.809 | 16 | −457.27569 |  | 0.1457 |
| VASP | r2scan+rvv10 | 500 | Au8Hg1Na3 | 19.809 | 16 | −457.27568 |  | 0.1450 |
| VASP | r2scan+rvv10 | 600 | Au8Hg1Na3 | 19.809 | 28 | −457.25711 | −0.215 | 0.1474 |
| VASP | r2scan+rvv10 (spin) | 500 | Na3Tl1Au8 | 20.520 | 5 | −460.97585 |  | 0.1210 |
| VASP | r2scan+rvv10 | 600 | Na3Tl1Au8 | 20.190 | 8 | −460.97087 | −0.014 | 0.0070 |
| VASP | r2scan+rvv10 (spin) | 500 | Na3Tl1Au8 | 20.190 | 16 | −461.01485 |  | 0.2136 |
| VASP | r2scan+rvv10 | 500 | Na3Tl1Au8 | 20.190 | 16 | −461.01484 |  | 0.2131 |
| VASP | r2scan+rvv10 | 600 | Na3Tl1Au8 | 20.190 | 28 | −460.99208 | −0.276 | 0.2528 |
| VASP | r2scan+rvv10 | 600 | Na3Tl1Au8 | 20.055 | 28 | −461.06790 | 0.045 | 0.0168 |
| VASP | r2scan+rvv10 (spin) | 500 | Na2Au4 | 20.309 | 8 | −206.28670 |  | 0.0000 |
| VASP | r2scan+rvv10 | 600 | Na2Au4 | 19.809 | 8 | −206.32498 | 0.049 | 0.0000 |
| VASP | r2scan+rvv10 (spin) | 500 | Na2Au4 | 19.809 | 16 | −206.42751 |  | 0.0000 |
| VASP | r2scan+rvv10 | 500 | Na2Au4 | 19.809 | 16 | −206.42750 |  | 0.0000 |
| VASP | r2scan+rvv10 | 600 | Na2Au4 | 19.809 | 20 | −206.40251 | −0.011 | 0.0000 |
| VASP | r2scan+rvv10 (spin) | 500 | Au2Tl2 | 24.145 | 20 | −204.35172 |  | 0.1104 |
| VASP | r2scan+rvv10 | 600 | Au2Tl2 | 23.017 | 28 | −204.34654 | 0.014 | 0.0062 |
| VASP | r2scan+rvv10 (spin) | 500 | Au2Tl2 | 23.017 | 84 | −204.21382 |  | 0.1192 |
| VASP | r2scan+rvv10 | 500 | Au2Tl2 | 23.017 | 84 | −204.21381 |  | 0.1165 |
| VASP | r2scan+rvv10 | 600 | Au2Tl2 | 23.017 | 342 | −204.23861 | 0.277 | 0.0859 |
| VASP | r2scan+rvv10 (spin) | 500 | Mg4O8 | 9.434 | 8 | −85.56784 |  | 0.1088 |
| VASP | r2scan+rvv10 | 600 | Mg4O8 | 9.289 | 6 | −85.58660 | 0.085 | 0.0065 |
| VASP | r2scan+rvv10 | 600 | Mg4O8 | 9.289 | 22 | −85.58614 | 0.089 | 0.0067 |
| VASP | r2scan+rvv10 (spin) | 500 | Mg1O1 | 9.263 | 16 | −15.89598 |  | 0.0000 |
| VASP | r2scan+rvv10 | 600 | Mg1O1 | 9.173 | 16 | −15.89379 | 0.041 | 0.0000 |
| VASP | r2scan+rvv10 | 600 | Mg1O1 | 9.173 | 47 | −15.89402 | 0.042 | 0.0000 |
| VASP | r2scan+rvv10 (spin) | 500 | Mg12O12 | 9.341 | 7 | −189.66485 |  | 0.0317 |
| VASP | r2scan+rvv10 | 600 | Mg12O12 | 9.227 | 6 | −189.64492 | 0.024 | 0.0032 |
| VASP | r2scan+rvv10 | 600 | Mg12O12 | 9.227 | 14 | −189.64770 | 0.016 | 0.0028 |
| VASP | r2scan+rvv10 (spin) | 500 | Mg8O8 | 9.372 | 8 | −126.07959 |  | 0.0653 |
| VASP | r2scan+rvv10 | 600 | Mg8O8 | 9.251 | 8 | −126.07333 | 0.035 | 0.0068 |
| VASP | r2scan+rvv10 | 600 | Mg8O8 | 9.251 | 21 | −126.07379 | 0.041 | 0.0067 |
| VASP | r2scan+rvv10 (spin) | 500 | Mg6Au20 | 17.608 | 6 | −1022.00408 |  | 0.0832 |
| VASP | r2scan+rvv10 | 600 | Mg6Au20 | 17.068 | 6 | −1022.00588 | −0.053 | 0.0069 |
| VASP | r2scan+rvv10 (spin) | 500 | Mg6Au20 | 17.068 | 12 | −1022.23969 |  | 0.0716 |
| VASP | r2scan+rvv10 | 500 | Mg6Au20 | 17.068 | 12 | −1022.23968 |  | 0.0745 |
| VASP | r2scan+rvv10 | 600 | Mg6Au20 | 17.068 | 20 | −1022.38968 | −0.072 | 0.0501 |
| VASP | r2scan+rvv10 (spin) | 500 | Mg31Zn1O32 | 9.289 | 4 | −510.14192 |  | 0.0697 |
| VASP | r2scan+rvv10 | 600 | Mg31Zn1O32 | 9.190 | 4 | −510.17257 | 0.063 | 0.0024 |
| VASP | r2scan+rvv10 | 600 | Mg31Zn1O32 | 9.190 | 6 | −510.17425 | 0.020 | 0.0025 |
| VASP | r2scan+rvv10 (spin) | 500 | Zn1Au2 | 16.460 | 26 | −107.83384 |  | 0.0785 |
| VASP | r2scan+rvv10 | 600 | Zn1Au2 | 16.029 | 40 | −107.86064 | −0.003 | 0.0034 |
| VASP | r2scan+rvv10 (spin) | 500 | Zn1Au2 | 16.029 | 93 | −107.83729 |  | 0.0024 |
| VASP | r2scan+rvv10 | 500 | Zn1Au2 | 16.029 | 93 | −107.83729 |  | 0.0006 |
| VASP | r2scan+rvv10 | 600 | Zn1Au2 | 16.029 | 363 | −107.86484 | 0.148 | 0.0042 |
| VASP | r2scan+rvv10 (spin) | 500 | Zn8Au24 | 16.818 | 6 | −1258.71088 |  | 0.0884 |
| VASP | r2scan+rvv10 | 600 | Zn8Au24 | 16.375 | 6 | −1259.00347 | 0.009 | 0.0092 |
| VASP | r2scan+rvv10 (spin) | 500 | Zn8Au24 | 16.375 | 10 | −1259.09262 |  | 0.0616 |
| VASP | r2scan+rvv10 | 500 | Zn8Au24 | 16.375 | 10 | −1259.09263 |  | 0.0634 |
| VASP | r2scan+rvv10 | 600 | Zn8Au24 | 16.375 | 18 | −1259.03930 | 0.037 | 0.0325 |
| VASP | r2scan+rvv10 (spin) | 500 | Hg10Tl2 | 27.509 | 8 | −592.47629 |  | 0.0950 |
| VASP | r2scan+rvv10 | 600 | Hg10Tl2 | 25.748 | 12 | −592.23804 | 0.053 | 0.0171 |
| VASP | r2scan+rvv10 | 600 | Hg10Tl2 | 25.415 | 10 | −592.83770 | −0.056 | 0.0096 |
| VASP | r2scan+rvv10 (spin) | 500 | Hg10Tl2 | 25.415 | 24 | −592.24160 |  | 0.0396 |
| VASP | r2scan+rvv10 | 500 | Hg10Tl2 | 25.415 | 24 | −592.24159 |  | 0.0395 |
| VASP | r2scan+rvv10 | 600 | Hg10Tl2 | 25.415 | 36 | −592.29709 | 0.648 | 0.0475 |
| VASP | r2scan+rvv10 | 600 | Hg10Tl2 | 25.792 | 36 | −592.49073 | 0.061 | 0.0046 |
| VASP | r2scan+rvv10 (spin) | 500 | Mg1Zn2Au8 | 16.981 | 9 | −419.15453 |  | 0.1400 |
| VASP | r2scan+rvv10 | 600 | Mg1Zn2Au8 | 16.612 | 18 | −419.08641 | 0.053 | 0.0031 |
| VASP | r2scan+rvv10 (spin) | 500 | Mg1Zn2Au8 | 16.612 | 40 | −419.05598 |  | 0.0516 |
| VASP | r2scan+rvv10 | 500 | Mg1Zn2Au8 | 16.612 | 40 | −419.05595 |  | 0.0409 |
| VASP | r2scan+rvv10 | 600 | Mg1Zn2Au8 | 16.612 | 80 | −419.12036 | −0.385 | 0.0473 |
| VASP | r2scan+rvv10 (spin) | 500 | Na1Tl1Au4 | 20.816 | 8 | −254.58607 |  | 0.0845 |
| VASP | r2scan+rvv10 | 600 | Na1Tl1Au4 | 20.453 | 8 | −254.61597 | 0.058 | 0.0092 |
| VASP | r2scan+rvv10 (spin) | 500 | Na1Tl1Au4 | 20.453 | 16 | −254.63112 |  | 0.0478 |
| VASP | r2scan+rvv10 | 500 | Na1Tl1Au4 | 20.453 | 16 | −254.63111 |  | 0.0500 |
| VASP | r2scan+rvv10 | 600 | Na1Tl1Au4 | 20.453 | 20 | −254.65794 | −0.441 | 0.0741 |
| VASP | r2scan+rvv10 (spin) | 500 | Ag1Au1 | 17.604 | 24 | −68.32530 |  | 0.0000 |
| VASP | r2scan+rvv10 | 600 | Ag1Au1 | 17.096 | 60 | −68.33997 | −0.061 | 0.0000 |
| VASP | r2scan+rvv10 (spin) | 500 | Ag1Au1 | 17.096 | 120 | −68.32110 |  | 0.0000 |
| VASP | r2scan+rvv10 | 500 | Ag1Au1 | 17.096 | 120 | −68.32110 |  | 0.0000 |
| VASP | r2scan+rvv10 | 600 | Ag1Au1 | 17.096 | 275 | −68.34628 | −0.111 | 0.0000 |
| VASP | r2scan+rvv10 (spin) | 500 | Mg2Au6 | 17.529 | 12 | −307.53901 |  | 0.0018 |
| VASP | r2scan+rvv10 | 600 | Mg2Au6 | 17.029 | 12 | −307.92124 | −0.049 | 0.0009 |
| VASP | r2scan+rvv10 (spin) | 500 | Mg2Au6 | 17.029 | 28 | −307.77847 |  | 0.0749 |
| VASP | r2scan+rvv10 | 500 | Mg2Au6 | 17.029 | 28 | −307.77846 |  | 0.0766 |
| VASP | r2scan+rvv10 | 600 | Mg2Au6 | 17.029 | 40 | −307.77256 | 0.178 | 0.0717 |
| VASP | r2scan+rvv10 (spin) | 500 | Au2Tl6 | 27.401 | 11 | −414.38655 |  | 0.1940 |
| VASP | r2scan+rvv10 | 600 | Au2Tl6 | 26.396 | 15 | −414.83175 | −0.023 | 0.0094 |
| VASP | r2scan+rvv10 | 600 | Au2Tl6 | 26.396 | 52 | −414.67992 | 0.277 | 0.0635 |
| VASP | r2scan+rvv10 | 600 | Au2Tl6 | 26.418 | 52 | −414.74492 | −0.029 | 0.0060 |
| VASP | r2scan+rvv10 (spin) | 500 | Au9Zn4 | 16.560 | 8 | −480.63650 |  | 0.0918 |
| VASP | r2scan+rvv10 | 600 | Au9Zn4 | 16.199 | 11 | −480.75786 | −0.014 | 0.0033 |
| VASP | r2scan+rvv10 (spin) | 500 | Au9Zn4 | 16.199 | 28 | −480.82172 |  | 0.0727 |
| VASP | r2scan+rvv10 | 500 | Au9Zn4 | 16.199 | 28 | −480.82172 |  | 0.0620 |
| VASP | r2scan+rvv10 | 600 | Au9Zn4 | 16.199 | 50 | −480.85852 | 0.087 | 0.0769 |
| VASP | r2scan+rvv10 (spin) | 500 | Tl2Hg4Au2 | 24.692 | 15 | −399.08031 |  | 0.0841 |
| VASP | r2scan+rvv10 | 600 | Tl2Hg4Au2 | 23.742 | 17 | −399.30824 | 0.020 | 0.0079 |
| VASP | r2scan+rvv10 (spin) | 500 | Tl2Hg4Au2 | 23.742 | 44 | −399.11838 |  | 0.0522 |
| VASP | r2scan+rvv10 | 500 | Tl2Hg4Au2 | 23.742 | 44 | −399.11838 |  | 0.0509 |
| VASP | r2scan+rvv10 | 600 | Tl2Hg4Au2 | 23.742 | 84 | −399.15411 | 0.517 | 0.0647 |
